# Thermal conductivity of the lattice: RbVPo3, polymorph S8

The nominal charges in RbVPo3 are Rb +1, V +5 and Po -2.

Thermal conductivity of the lattice of polymorph S8, from three-phonon and isotope scattering in PET-MAD (phono3py, relaxation times, with the terms between branches)
| T (K) | Mean over directions (W/(m K)) | Share from coherence between branches |
| --- | --- | --- |
| 100 | 0.151 | 69% |
| 200 | 0.141 | 84% |
| 300 | 0.139 | 89% |
| 600 | 0.139 | 94% |
| 900 | 0.140 | 96% |

At 300 K, in W/(m K)
| Mean | Error bar | Along a | Along b | Along c | Mean with 30 nm grains |
| --- | --- | --- | --- | --- | --- |
| 0.139 | ±0.018 | 0.131 | 0.126 | 0.156 | 0.137 |

Sources of the error bar of S8, added in quadrature
| Source | Arithmetic | Change (W/(m K)) |
| --- | --- | --- |
| Mesh, carried on to an endless one | (0.139 − 0.135)/(∛(84/30) − 1) | 0.010 |
| Range of the constants | 0.150 − 0.135 | 0.015 |

Diffusivity κ/C and effusivity √(κC) of S8, from the mean conductivity and the harmonic heat capacity
| T (K) | κ (W/(m K)) | C (MJ/(m³ K)) | Diffusivity (mm²/s) | Effusivity (W √s/(m² K)) |
| --- | --- | --- | --- | --- |
| 100 | 0.151 | 0.951 | 0.159 | 380 |
| 300 | 0.139 | 1.10 | 0.126 | 390 |
| 600 | 0.139 | 1.12 | 0.124 | 390 |

The modes of S8 at 300 K, with medians weighted by the heat carried as particles
| Median frequency (THz) | Speed (km/s) | Lifetime (ps) | Mean free path (nm) |
| --- | --- | --- | --- |
| 0.4 | 0.75 | 1.9 | 1.5 |

Anharmonicity of S8
| T (K) | Width ÷ frequency, capped at 100%, mean by heat capacity | Heat capacity in overdamped modes | Anharmonic share of the rms force |
| --- | --- | --- | --- |
| 100 | 6.2% | 0.0% | 25% |
| 300 | 17.6% | 0.1% | 38% |
| 600 | 34.4% | 1.9% | 48% |

Limits and warnings
The bar is the mean's alone, and covers the mesh and the range of the third-order constants, but those constants weren't tested against DFT for S8. It doesn't cover the harmonic supercell's size, four-phonon scattering, the shift of frequencies with temperature or defects, which may matter more.
In S8 the modes' widths at 300 K average 18% of their frequencies, counting none as over 100%, and modes wider than their frequency hold 0.1% of the heat capacity. The theory takes the widths to be small, so the value is far rougher than its bar.
This is the lattice's part alone. If it is a metal, as in the DFT that relaxed it, the electrons carry heat too and scatter the phonons, and both are left out.
In S8 48% of the rms force at 600 K isn't harmonic, so its values at that temperature and above are rough.
For V in S8 40% of the rms force isn't harmonic at 300 K, so that element's motion is rough from there.
No separate long-range electric term is added to the phonons, so the splitting of longitudinal from transverse optical modes is missing at Γ and rough near it.
The values are for a perfect crystal, and assume that the phase survives at each temperature.

Potential
The potential here is PET-MAD (pet-mad-s v1.6.0), an open one that learned r²SCAN and covers these elements. It has no spin–orbit coupling, and no bar covers that. Po is given a mass of 208.98, and the heat and damage of radioactive decay are left out.

Wall time and hardware
The test of anharmonicity, the third-order constants and phono3py's three runs, in PET-MAD, for S8 (50 atoms in the cell): 2,340 s on 60 CPU cores, of which the potential used 32.






Further known sources of error: the Lorentzian lines, which overstate the terms between branches.